# Thermal expansion and heat capacity: PoGeO3, polymorph S49

The nominal charges in PoGeO3 are Po +2, Ge +4 and O -2.

Thermal expansion and heat capacity of polymorph S49, from harmonic phonons in PET-MAD
| At 300 K | Value | Error bar | The bar covers |
| --- | --- | --- | --- |
| Volume expansion, first order (10⁻⁶/K) | 20.2 | ±3.3 | supercell, mesh and strain; the two theories; the potential against DFT |
| Volume expansion, quasi-harmonic over volume (10⁻⁶/K) | 23.0 | ±3.2 | the two theories; the fit's range; the potential against DFT |
| Grüneisen parameter, αBV/Cv | 0.82 | ±0.13 | supercell, mesh and strain; the two theories; the potential against DFT |
| Cp (J/(K mol of atoms)) | 19.61 | ±0.03 | supercell, mesh and strain; the expansion's bar |
| Vibrational entropy (J/(K mol of atoms)) | 22.88 | ±0.51 | supercell, mesh and strain; the potential against DFT |
| Static bulk modulus (GPa) | 89.1 | ±3.8 | supercell, mesh and strain; the potential against DFT |
| Bulk modulus, quasi-harmonic over volume (GPa) | 89.9 | ±5.3 | the fit's range; the potential against DFT |
| Cp (J/(g K)) | 0.297 | ±0.001 | supercell, mesh and strain; the expansion's bar |
| Debye temperature of the hot limit, from the mean square frequency (K) | 743 | not calculated | nothing |

Linear expansion of S49 at 300 K, to first order (10⁻⁶/K)
| Run | Along a | Along b | Along c | Least principal value | Middle | Greatest |
| --- | --- | --- | --- | --- | --- | --- |
| Main | 2.7 | 10.3 | 4.5 | −0.4 | 4.1 | 16.5 |
| Repeated with other settings | 0.8 | 11.0 | 4.9 | −0.5 | 3.9 | 15.4 |

Against temperature
| T (K) | Volume expansion, first order (10⁻⁶/K) | Volume expansion, quasi-harmonic over volume (10⁻⁶/K) | Cp, first order (J/(g K)) | Bulk modulus, quasi-harmonic over volume (GPa) |
| --- | --- | --- | --- | --- |
| 100 | 9.4 | 11.9 | 0.140 | 92.8 |
| 200 | 16.5 | 19.2 | 0.241 | 91.4 |
| 300 | 20.2 | 23.0 | 0.297 | 89.9 |
| 400 | 22.0 | 25.1 | 0.328 | 88.4 |
| 600 | 23.6 | 27.3 | 0.357 | 85.1 |
| 900 | 24.4 | 29.1 | 0.373 | 80.2 |

Sources of the error bar on the first-order volume expansion of S49, added in quadrature
| Source | Arithmetic | Change (10⁻⁶/K) |
| --- | --- | --- |
| supercell, mesh and strain | 18.79 − 20.17 | −1.38 |
| the two theories | 23.03 − 20.17 | 2.86 |
| the potential against DFT | 20.17 × (0.96²/0.96 − 1) | −0.81 |

Limits and warnings
No bar covers anharmonicity beyond the quasi-harmonic level or the functional's error. The test against DFT enters only as overall ratios of the forces in a fixed cell, and strains nothing, so the potential's error can be far over these bars, most of all in the bulk modulus.
For these phonons DFT's structure of S49 was relaxed afresh in PET-MAD, which changed it by 1.7% in volume and up to 0.55 Å in an atom's place. The phonons are those of the result, which can differ from the search's structure too.
No separate long-range electric term is added to the phonons, so the splitting of longitudinal from transverse optical modes is missing at Γ and rough near it.
Values above room temperature assume that the phase survives.

Potential
The potential here is PET-MAD (pet-mad-s v1.6.0), an open one that learned r²SCAN and covers these elements. It has no spin–orbit coupling, and no bar covers that. Po is given a mass of 208.98, and the heat and damage of radioactive decay are left out.

Wall time and hardware
The relaxation and the phonons at rest, under strain and at each volume, with their tests, in PET-MAD, for S49 (40 atoms in the cell): 1,762 s on 60 CPU cores, of which the potential used 20.


The route over volume fits a parabola to the phonons' free energy and entropy. On the same volumes, other polynomials give:
| T (K) | Fit | Volume expansion (10⁻⁶/K) | Bulk modulus (GPa) |
| --- | --- | --- | --- |
| 900 | Parabola, as above | 29.1 | 80.2 |
| 900 | Cubic | 35.9 | 66.9 |
| 900 | Quartic | 34.9 | 66.6 |
So these quasi-harmonic values hang on the fit's order, which no bar covers. The higher orders also follow the noise more, so they
  don't replace the parabola's.